# A search for the voltage window for F3-15: ZnFeNiI6

Its self-consistent runs, the preliminary ones and those for corrections included. Energies and band edges depend on the cutoff and k-points, and different programs and functionals share no zero
| Program | Functional | Cutoff (eV) | Cell | Å³/atom | k-points | Energy (eV) | Pressure (GPa) | Largest force (eV/Å) |
| --- | --- | --- | --- | --- | --- | --- | --- | --- |
| VASP | r2scan+rvv10 (spin) | 500 | Fe2I4 | 43.465 | 6 | −129.61739 |  | 0.1242 |
| VASP | r2scan+rvv10 (spin) | 600 | Fe2I4 | 36.741 | 6 | −129.87530 | −0.025 | 0.0017 |
| VASP | r2scan+rvv10 (spin) | 600 | Fe2I4 | 36.615 | 6 | −129.87542 | 0.017 | 0.0024 |
| VASP | r2scan+rvv10 | 500 | Fe2I4 | 36.615 | 8 | −125.09241 |  | 1.5172 |
| VASP | r2scan+rvv10 (spin) | 500 | Fe2I4 | 36.615 | 8 | −129.78025 |  | 0.0238 |
| VASP | r2scan+rvv10 (spin) | 500 | Fe2I4 | 36.615 | 8 | −129.34293 |  | 0.2015 |
| VASP | r2scan+rvv10 (spin) | 500 | Fe4I8 | 36.615 | 8 | −259.59832 |  | 0.0259 |
| VASP | r2scan+rvv10 (spin) | 500 | Fe2I4 | 36.615 | 12 | −129.78137 |  | 0.0242 |
| VASP | r2scan+rvv10 (spin) | 500 | Fe4I8 | 36.615 | 10 | −258.79277 |  | 0.6674 |
| VASP | r2scan+rvv10 (spin) | 500 | Fe2I4 | 36.615 | 11 | −129.77487 |  | 0.0197 |
| VASP | r2scan+rvv10 (spin) | 500 | Fe4I8 | 36.615 | 6 | −259.57668 |  | 0.0182 |
| VASP | r2scan+rvv10 (spin) | 500 | Fe2I4 | 36.615 | 8 | −129.77435 |  | 0.0204 |
| VASP | r2scan+rvv10 (spin) | 600 | Fe4I8 | 36.615 | 21 | −259.84224 | −0.107 | 0.0173 |
| VASP | r2scan+rvv10 (spin) | 500 | Fe2I4 | 43.465 | 15 | −129.62694 |  | 0.1186 |
| VASP | r2scan+rvv10 (spin) | 500 | Fe2I4 | 43.465 | 15 | −129.21997 |  | 0.0647 |
| VASP | r2scan+rvv10 (spin) | 500 | Fe4I8 | 43.465 | 18 | −258.47339 |  | 0.6695 |
| VASP | r2scan+rvv10 (spin) | 500 | Fe2I4 | 43.465 | 17 | −129.62748 |  | 0.1183 |
| VASP | r2scan+rvv10 (spin) | 500 | Ni1I2 | 31.645 | 10 | −62.00723 |  | 0.0360 |
| VASP | r2scan+rvv10 (spin) | 600 | Ni1I2 | 30.283 | 8 | −62.02016 | −0.007 | 0.0027 |
| VASP | r2scan+rvv10 (spin) | 600 | Ni1I2 | 29.534 | 10 | −62.05691 | 0.017 | 0.0041 |
| VASP | r2scan+rvv10 (spin) | 600 | Ni1I2 | 29.534 | 35 | −62.05721 | 0.094 | 0.0042 |
| VASP | r2scan+rvv10 | 500 | Ni1I2 | 29.534 | 16 | −61.14193 |  | 0.2919 |
| VASP | r2scan+rvv10 (spin) | 500 | Ni1I2 | 29.534 | 16 | −62.02269 |  | 0.0076 |
| VASP | r2scan+rvv10 (spin) | 500 | Ni2I4 | 29.534 | 20 | −123.99535 |  | 0.0315 |
| VASP | r2scan+rvv10 (spin) | 500 | Ni2I4 | 29.534 | 10 | −124.07181 |  | 0.0056 |
| VASP | r2scan+rvv10 (spin) | 500 | Ni1I2 | 29.534 | 20 | −62.02519 |  | 0.0069 |
| VASP | r2scan+rvv10 (spin) | 500 | Ni2I4 | 29.534 | 21 | −124.01363 |  | 0.0403 |
| VASP | r2scan+rvv10 (spin) | 600 | Ni2I4 | 29.534 | 20 | −124.13534 | 0.014 | 0.0090 |
| VASP | r2scan+rvv10 (spin) | 500 | Zn16I32 | 40.875 | 3 | −946.56998 |  | 0.0246 |
| VASP | r2scan+rvv10 | 600 | Zn16I32 | 37.110 | 3 | −947.02758 | 0.010 | 0.0021 |
| VASP | r2scan+rvv10 | 600 | Zn16I32 | 37.110 | 5 | −947.13273 | −0.061 | 0.0105 |
| VASP | r2scan+rvv10 (spin) | 500 | Fe1Ni3 | 10.813 | 10 | −52.76735 |  | 0.0000 |
| VASP | r2scan+rvv10 (spin) | 600 | Fe1Ni3 | 10.695 | 19 | −52.90986 | 0.024 | 0.0000 |
| VASP | r2scan+rvv10 | 500 | Fe1Ni3 | 10.695 | 35 | −50.69726 |  | 0.0000 |
| VASP | r2scan+rvv10 (spin) | 500 | Fe1Ni3 | 10.695 | 35 | −52.76641 |  | 0.0000 |
| VASP | r2scan+rvv10 (spin) | 500 | Fe2Ni6 | 10.695 | 20 | −104.38505 |  | 0.0000 |
| VASP | r2scan+rvv10 (spin) | 500 | Fe1Ni3 | 10.695 | 40 | −52.76762 |  | 0.0000 |
| VASP | r2scan+rvv10 (spin) | 500 | Fe2Ni6 | 10.695 | 56 | −104.63526 |  | 0.0000 |
| VASP | r2scan+rvv10 (spin) | 500 | Fe1Ni3 | 10.695 | 44 | −52.76499 |  | 0.0000 |
| VASP | r2scan+rvv10 (spin) | 500 | Fe2Ni6 | 10.695 | 58 | −104.51468 |  | 0.0000 |
| VASP | r2scan+rvv10 (spin) | 600 | Fe1Ni3 | 10.695 | 110 | −52.90648 | 0.430 | 0.0000 |
| VASP | r2scan+rvv10 (spin) | 500 | Fe1Ni1 | 11.141 | 30 | −27.74174 |  | 0.0000 |
| VASP | r2scan+rvv10 (spin) | 600 | Fe1Ni1 | 10.987 | 90 | −27.83966 | 0.121 | 0.0000 |
| VASP | r2scan+rvv10 | 500 | Fe1Ni1 | 10.987 | 168 | −26.35288 |  | 0.0000 |
| VASP | r2scan+rvv10 (spin) | 500 | Fe1Ni1 | 10.987 | 168 | −27.74136 |  | 0.0000 |
| VASP | r2scan+rvv10 (spin) | 500 | Fe2Ni2 | 10.987 | 100 | −54.21281 |  | 0.0000 |
| VASP | r2scan+rvv10 (spin) | 500 | Fe1Ni1 | 10.987 | 180 | −27.74056 |  | 0.0000 |
| VASP | r2scan+rvv10 (spin) | 500 | Fe2Ni2 | 10.987 | 105 | −54.93056 |  | 0.0000 |
| VASP | r2scan+rvv10 (spin) | 500 | Fe1Ni1 | 10.987 | 189 | −27.74036 |  | 0.0000 |
| VASP | r2scan+rvv10 (spin) | 500 | Fe2Ni2 | 10.987 | 180 | −54.83879 |  | 0.0000 |
| VASP | r2scan+rvv10 (spin) | 500 | Fe2Ni2 | 10.987 | 100 | −54.72227 |  | 0.0000 |
| VASP | r2scan+rvv10 (spin) | 500 | Fe1Ni1 | 10.987 | 195 | −27.74266 |  | 0.0000 |
| VASP | r2scan+rvv10 (spin) | 500 | Fe2Ni2 | 10.987 | 185 | −54.53595 |  | 0.0000 |
| VASP | r2scan+rvv10 (spin) | 500 | Fe1Ni1 | 10.987 | 205 | −27.74255 |  | 0.0000 |
| VASP | r2scan+rvv10 (spin) | 600 | Fe1Ni1 | 10.987 | 432 | −27.83192 | 0.427 | 0.0000 |
| VASP | r2scan+rvv10 (spin) | 500 | Ni1I2 | 30.464 | 12 | −62.01388 |  | 0.0342 |
| VASP | r2scan+rvv10 (spin) | 600 | Ni1I2 | 29.990 | 7 | −62.04809 | 0.001 | 0.0044 |
| VASP | r2scan+rvv10 | 500 | Ni1I2 | 29.990 | 12 | −61.15229 |  | 0.3472 |
| VASP | r2scan+rvv10 (spin) | 500 | Ni1I2 | 29.990 | 12 | −62.01650 |  | 0.0013 |
| VASP | r2scan+rvv10 (spin) | 500 | Ni2I4 | 29.990 | 13 | −123.99461 |  | 0.0367 |
| VASP | r2scan+rvv10 (spin) | 500 | Ni1I2 | 29.990 | 14 | −62.02180 |  | 0.0001 |
| VASP | r2scan+rvv10 (spin) | 500 | Ni2I4 | 29.990 | 7 | −124.05847 |  | 0.0094 |
| VASP | r2scan+rvv10 (spin) | 500 | Ni2I4 | 29.990 | 16 | −123.99955 |  | 0.0408 |
| VASP | r2scan+rvv10 (spin) | 600 | Ni2I4 | 29.990 | 19 | −124.12655 | −0.175 | 0.0134 |
| VASP | r2scan+rvv10 (spin) | 500 | Fe2I6 | 38.989 | 4 | −178.51815 |  | 0.0812 |
| VASP | r2scan+rvv10 (spin) | 600 | Fe2I6 | 35.131 | 4 | −178.76356 | 0.003 | 0.0018 |
| VASP | r2scan+rvv10 (spin) | 600 | Fe2I6 | 35.190 | 5 | −178.76400 | 0.016 | 0.0154 |
| VASP | r2scan+rvv10 (spin) | 600 | Fe2I6 | 35.190 | 24 | −178.76376 | 0.023 | 0.0191 |
| VASP | r2scan+rvv10 | 500 | Fe2I6 | 35.190 | 10 | −175.36182 |  | 1.1363 |
| VASP | r2scan+rvv10 (spin) | 500 | Fe2I6 | 35.190 | 10 | −178.63214 |  | 0.0150 |
| VASP | r2scan+rvv10 (spin) | 500 | Fe2I6 | 35.190 | 10 | −178.64257 |  | 0.0370 |
| VASP | r2scan+rvv10 (spin) | 500 | Fe4I12 | 35.190 | 5 | −357.33548 |  | 0.0185 |
| VASP | r2scan+rvv10 (spin) | 500 | Fe4I12 | 35.190 | 5 | −357.27502 |  | 0.0396 |
| VASP | r2scan+rvv10 (spin) | 600 | Fe4I12 | 35.190 | 9 | −357.60019 | −0.090 | 0.0166 |
| VASP | r2scan+rvv10 (spin) | 500 | Fe2I6 | 49.142 | 10 | −178.20136 |  | 0.0870 |
| VASP | r2scan+rvv10 (spin) | 600 | Fe2I6 | 40.838 | 10 | −178.58384 | 0.001 | 0.0146 |
| VASP | r2scan+rvv10 (spin) | 600 | Fe2I6 | 40.839 | 10 | −178.58525 | 0.008 | 0.0031 |
| VASP | r2scan+rvv10 (spin) | 600 | Fe2I6 | 40.839 | 52 | −178.58567 | 0.011 | 0.0021 |
| VASP | r2scan+rvv10 | 500 | Fe2I6 | 40.839 | 16 | −173.52642 |  | 1.5539 |
| VASP | r2scan+rvv10 (spin) | 500 | Fe2I6 | 40.839 | 16 | −178.44855 |  | 0.0125 |
| VASP | r2scan+rvv10 (spin) | 500 | Fe2I6 | 40.839 | 16 | −178.48418 |  | 0.0298 |
| VASP | r2scan+rvv10 (spin) | 500 | Fe4I12 | 40.839 | 8 | −357.26362 |  | 0.2077 |
| VASP | r2scan+rvv10 (spin) | 500 | Fe4I12 | 40.839 | 8 | −357.26181 |  | 0.2131 |
| VASP | r2scan+rvv10 (spin) | 500 | Fe4I12 | 40.839 | 10 | −357.24949 |  | 0.2130 |
| VASP | r2scan+rvv10 (spin) | 500 | Fe2I6 | 40.839 | 19 | −178.44883 |  | 0.0128 |
| VASP | r2scan+rvv10 (spin) | 500 | Fe4I12 | 40.839 | 10 | −357.27896 |  | 0.2056 |
| VASP | r2scan+rvv10 (spin) | 600 | Fe4I12 | 40.109 | 6 | −357.58528 | −0.006 | 0.0127 |
| VASP | r2scan+rvv10 (spin) | 600 | Fe4I12 | 40.109 | 22 | −357.58525 | 0.008 | 0.0123 |
| VASP | r2scan+rvv10 (spin) | 500 | Fe2I6 | 49.142 | 19 | −178.20208 |  | 0.0874 |
| VASP | r2scan+rvv10 (spin) | 500 | Fe2I6 | 49.142 | 19 | −178.21938 |  | 0.0851 |
| VASP | r2scan+rvv10 (spin) | 500 | Fe4I12 | 49.142 | 14 | −356.71217 |  | 0.1888 |
| VASP | r2scan+rvv10 (spin) | 500 | Fe2I6 | 49.142 | 26 | −178.20209 |  | 0.0872 |
